# Powder patterns and thermal motion: Fe5Pd4O2F14, polymorph S10

DFT here is VASP in r²SCAN+rVV10.

The nominal charges in Fe5Pd4O2F14 are Fe +2, Pd +2, O -2 and F -1.

Conventional cell of polymorph S10 at 300 K, from DFT's static cell and the learned potential's expansion by zero-point and thermal motion together
| Space group | a (Å) | b | c | α (°) | β | γ |
| --- | --- | --- | --- | --- | --- | --- |
| P1 | 5.413 | 5.489 | 27.166 | 90.1 | 89.9 | 60.5 |

Its highest X-ray peaks from 2θ = 3.1° to 70°, simulated for a wavelength of 1.5406 Å and lines 0.12° wide, each given by the reflection that adds the most at its top, and how far the learned potential's own cell would shift that
| h k l | d (Å) | 2θ (°) | Peak's height (highest = 100) | Shift in 2θ (°) |
| --- | --- | --- | --- | --- |
| 0 0 2 | 13.583 | 6.50 | 100 | −0.20 |
| 0 0 4 | 6.791 | 13.03 | 32 | −0.40 |
| 0 0 6 | 4.528 | 19.59 | 19 | −0.60 |
| 1 0 −4 | 3.868 | 22.98 | 17 | −0.15 |
| 0 2 −2 | 2.355 | 38.19 | 18 | −0.28 |
| 2 0 −2 | 2.321 | 38.76 | 18 | 0.02 |

Mean square displacements in S10 at 300 K, in the learned potential (Å²)
| O | F | Fe | Pd |
| --- | --- | --- | --- |
| 0.0090 | 0.0177 | 0.0073 | 0.0073 |

Limits and warnings
Texture, absorption, anomalous scattering and diffuse scattering are left out.
The neutron pattern is the nuclei's alone, with no magnetic lines.
No separate long-range electric term is added to the phonons, so the splitting of longitudinal from transverse optical modes is missing at Γ and rough near it.
Fluorescence from Fe would raise the background at this wavelength (copper Kα₁).
